# A search for the first reaction for F1-1: BaReMo5

Its self-consistent runs, the preliminary ones and those for corrections included. Energies and band edges depend on the cutoff and k-points, and different programs and functionals share no zero
| Program | Functional | Cutoff (eV) | Cell | Å³/atom | k-points | Energy (eV) | Pressure (GPa) | Largest force (eV/Å) |
| --- | --- | --- | --- | --- | --- | --- | --- | --- |
| VASP | r2scan+rvv10 (spin) | 500 | Re24Mo5 | 15.180 | 4 | −1426.47902 |  | 0.2404 |
| VASP | r2scan+rvv10 | 600 | Re24Mo5 | 15.059 | 4 | −1426.83970 | 0.002 | 0.0057 |
| VASP | r2scan+rvv10 (spin) | 500 | Re24Mo5 | 15.059 | 8 | −1426.44969 |  | 0.0378 |
| VASP | r2scan+rvv10 | 500 | Re24Mo5 | 15.059 | 8 | −1426.44972 |  | 0.0390 |
| VASP | r2scan+rvv10 | 600 | Re24Mo5 | 15.059 | 10 | −1426.73277 | −0.006 | 0.0755 |
| VASP | r2scan+rvv10 (spin) | 500 | Y2O2 | 16.512 | 15 | −63.84148 |  | 0.0000 |
| VASP | r2scan+rvv10 (spin) | 600 | Y2O2 | 16.412 | 18 | −63.86208 | −0.064 | 0.0000 |
| VASP | r2scan+rvv10 | 500 | Y2O2 | 16.412 | 32 | −63.78891 |  | 0.0000 |
| VASP | r2scan+rvv10 (spin) | 500 | Y2O2 | 16.412 | 32 | −63.84837 |  | 0.0000 |
| VASP | r2scan+rvv10 (spin) | 600 | Y2O2 | 16.412 | 144 | −63.85577 | −0.010 | 0.0000 |
| VASP | r2scan+rvv10 (spin) | 500 | Y7O12 | 14.231 | 6 | −275.82310 |  | 0.2011 |
| VASP | r2scan+rvv10 (spin) | 600 | Y7O12 | 14.081 | 12 | −275.92935 | −0.034 | 0.0206 |
| VASP | r2scan+rvv10 | 500 | Y7O12 | 14.081 | 12 | −275.10255 |  | 0.5169 |
| VASP | r2scan+rvv10 (spin) | 500 | Y7O12 | 14.081 | 12 | −275.93667 |  | 0.0255 |
| VASP | r2scan+rvv10 (spin) | 500 | Y7O12 | 14.081 | 12 | −275.10228 |  | 0.5310 |
| VASP | r2scan+rvv10 (spin) | 500 | Y7O12 | 14.081 | 28 | −275.09593 |  | 0.5184 |
| VASP | r2scan+rvv10 (spin) | 500 | Y14O24 | 14.081 | 6 | −551.80898 |  | 0.1252 |
| VASP | r2scan+rvv10 (spin) | 500 | Y7O12 | 14.081 | 28 | −275.89845 |  | 0.0836 |
| VASP | r2scan+rvv10 (spin) | 500 | Y14O24 | 14.081 | 6 | −550.21169 |  | 0.5157 |
| VASP | r2scan+rvv10 (spin) | 600 | Y7O12 | 14.081 | 32 | −275.93031 | −0.016 | 0.0233 |
| VASP | r2scan+rvv10 (spin) | 500 | Y16O24 | 14.932 | 3 | −616.49369 |  | 0.0348 |
| VASP | r2scan+rvv10 | 600 | Y16O24 | 14.838 | 3 | −616.45415 | 0.051 | 0.0034 |
| VASP | r2scan+rvv10 | 600 | Y16O24 | 14.838 | 7 | −616.45542 | 0.046 | 0.0034 |
| VASP | r2scan+rvv10 (spin) | 500 | Y6O9 | 13.780 | 9 | −230.82150 |  | 0.0694 |
| VASP | r2scan+rvv10 | 600 | Y6O9 | 13.652 | 9 | −230.82237 | 0.085 | 0.0132 |
| VASP | r2scan+rvv10 | 600 | Y6O9 | 13.652 | 35 | −230.82278 | 0.070 | 0.0138 |
| VASP | r2scan+rvv10 (spin) | 500 | Y12O18 | 14.054 | 6 | −461.35287 |  | 0.0833 |
| VASP | r2scan+rvv10 | 600 | Y12O18 | 13.875 | 5 | −461.36411 | 0.119 | 0.0256 |
| VASP | r2scan+rvv10 | 600 | Y12O18 | 13.875 | 21 | −461.36540 | 0.104 | 0.0250 |
| VASP | r2scan+rvv10 (spin) | 500 | Y4Re8 | 18.839 | 8 | −513.43622 |  | 0.1926 |
| VASP | r2scan+rvv10 | 600 | Y4Re8 | 18.453 | 8 | −513.78609 | −0.000 | 0.0040 |
| VASP | r2scan+rvv10 (spin) | 500 | Y4Re8 | 18.453 | 21 | −513.72317 |  | 0.0299 |
| VASP | r2scan+rvv10 | 500 | Y4Re8 | 18.453 | 21 | −513.72317 |  | 0.0300 |
| VASP | r2scan+rvv10 | 600 | Y4Re8 | 18.453 | 30 | −513.80626 | −0.082 | 0.0057 |
| VASP | r2scan+rvv10 (spin) | 500 | Ba4Y8O16 | 15.646 | 8 | −464.51406 |  | 0.0811 |
| VASP | r2scan+rvv10 | 600 | Ba4Y8O16 | 15.435 | 5 | −464.54080 | 0.085 | 0.0081 |
| VASP | r2scan+rvv10 | 600 | Ba4Y8O16 | 15.435 | 18 | −464.54250 | 0.089 | 0.0086 |
